# A search for the whole electrode reaction for F1-3: KTlV6Ag2Au2O18

Its self-consistent runs, the preliminary ones and those for corrections included. Energies and band edges depend on the cutoff and k-points, and different programs and functionals share no zero
| Program | Functional | Cutoff (eV) | Cell | Å³/atom | k-points | Energy (eV) | Pressure (GPa) | Largest force (eV/Å) |
| --- | --- | --- | --- | --- | --- | --- | --- | --- |
| VASP | r2scan+rvv10 (spin) | 500 | V4Ag4O12 | 12.446 | 9 | −245.12020 |  | 0.6026 |
| VASP | r2scan+rvv10 | 600 | V4Ag4O12 | 12.219 | 6 | −245.32517 | 0.113 | 0.0367 |
| VASP | r2scan+rvv10 | 600 | V4Ag4O12 | 12.219 | 33 | −245.32149 | 0.076 | 0.0368 |
| VASP | r2scan+rvv10 (spin) | 500 | Tl1Au3O6 | 14.588 | 14 | −239.27784 |  | 0.0894 |
| VASP | r2scan+rvv10 | 600 | Tl1Au3O6 | 14.120 | 10 | −239.34087 | −0.021 | 0.0240 |
| VASP | r2scan+rvv10 | 600 | Tl1Au3O6 | 14.120 | 12 | −239.34128 | 0.013 | 0.0030 |
| VASP | r2scan+rvv10 | 600 | Tl1Au3O6 | 14.120 | 46 | −239.34119 | −0.006 | 0.0047 |
| VASP | r2scan+rvv10 (spin) | 500 | K2V6O16 | 13.277 | 9 | −264.77650 |  | 0.9135 |
| VASP | r2scan+rvv10 | 600 | K2V6O16 | 12.805 | 6 | −264.98986 | −0.009 | 0.0389 |
| VASP | r2scan+rvv10 | 600 | K2V6O16 | 12.805 | 26 | −264.98995 | −0.016 | 0.0389 |
| VASP | r2scan+rvv10 (spin) | 500 | K3V5O14 | 14.844 | 8 | −240.78614 |  | 0.8259 |
| VASP | r2scan+rvv10 | 600 | K3V5O14 | 14.301 | 6 | −240.95703 | −0.049 | 0.0113 |
| VASP | r2scan+rvv10 | 600 | K3V5O14 | 14.301 | 16 | −240.95821 | −0.032 | 0.0108 |
| VASP | r2scan+rvv10 (spin) | 500 | V5Tl3O14 | 15.315 | 8 | −367.34995 |  | 0.7893 |
| VASP | r2scan+rvv10 | 600 | V5Tl3O14 | 14.721 | 4 | −367.53461 | 0.025 | 0.0204 |
| VASP | r2scan+rvv10 | 600 | V5Tl3O14 | 14.721 | 16 | −367.53410 | −0.063 | 0.0209 |
| VASP | r2scan+rvv10 (spin) | 500 | V4Ag2O11 | 11.955 | 12 | −200.69829 |  | 0.8824 |
| VASP | r2scan+rvv10 | 600 | V4Ag2O11 | 11.699 | 12 | −200.87329 | −0.044 | 0.0065 |
| VASP | r2scan+rvv10 | 600 | V4Ag2O11 | 11.699 | 51 | −200.87361 | −0.086 | 0.0062 |
| VASP | r2scan+rvv10 (spin) | 500 | V4Ag2O11 | 11.699 | 17 | −200.75972 |  | 0.0136 |
| VASP | r2scan+rvv10 | 500 | V4Ag2O11 | 11.699 | 17 | −200.75972 |  | 0.0140 |
| VASP | r2scan+rvv10 | 600 | V4Ag2O11 | 11.699 | 39 | −200.87349 | −0.094 | 0.0065 |
| VASP | r2scan+rvv10 (spin) | 500 | V6Tl2O16 | 13.567 | 9 | −349.12709 |  | 0.8742 |
| VASP | r2scan+rvv10 | 600 | V6Tl2O16 | 13.100 | 6 | −349.34613 | −0.027 | 0.0093 |
| VASP | r2scan+rvv10 | 600 | V6Tl2O16 | 13.100 | 24 | −349.34712 | −0.021 | 0.0061 |
| VASP | r2scan+rvv10 (spin) | 500 | K2V4Ag2O12 | 14.978 | 9 | −230.82541 |  | 0.5383 |
| VASP | r2scan+rvv10 | 600 | K2V4Ag2O12 | 14.632 | 6 | −231.00873 | −0.020 | 0.0305 |
| VASP | r2scan+rvv10 | 600 | K2V4Ag2O12 | 14.632 | 24 | −231.00840 | −0.026 | 0.0310 |
| VASP | r2scan+rvv10 (spin) | 500 | V4Tl2Ag2O12 | 15.584 | 8 | −315.20590 |  | 0.5841 |
| VASP | r2scan+rvv10 | 600 | V4Tl2Ag2O12 | 15.093 | 6 | −315.42587 | 0.046 | 0.0218 |
| VASP | r2scan+rvv10 | 600 | V4Tl2Ag2O12 | 15.093 | 24 | −315.42715 | 0.036 | 0.0207 |
| VASP | r2scan+rvv10 (spin) | 500 | Ag1Au1 | 17.604 | 24 | −68.32530 |  | 0.0000 |
| VASP | r2scan+rvv10 | 600 | Ag1Au1 | 17.096 | 60 | −68.33997 | −0.061 | 0.0000 |
| VASP | r2scan+rvv10 (spin) | 500 | Ag1Au1 | 17.096 | 120 | −68.32110 |  | 0.0000 |
| VASP | r2scan+rvv10 | 500 | Ag1Au1 | 17.096 | 120 | −68.32110 |  | 0.0000 |
| VASP | r2scan+rvv10 | 600 | Ag1Au1 | 17.096 | 275 | −68.34628 | −0.111 | 0.0000 |
| VASP | r2scan+rvv10 (spin) | 500 | Li1V1O2 | 8.913 | 28 | −41.71322 |  | 0.2477 |
| VASP | r2scan+rvv10 (spin) | 600 | Li1V1O2 | 8.802 | 28 | −41.74274 | 0.020 | 0.0007 |
| VASP | r2scan+rvv10 (spin) | 600 | Li1V1O2 | 8.802 | 72 | −41.74275 | −0.005 | 0.0007 |
| VASP | r2scan+rvv10 | 500 | Li1V1O2 | 8.802 | 35 | −41.13029 |  | 0.3333 |
| VASP | r2scan+rvv10 (spin) | 500 | Li1V1O2 | 8.802 | 35 | −41.72942 |  | 0.0197 |
| VASP | r2scan+rvv10 (spin) | 500 | Li2V2O4 | 8.802 | 46 | −83.57206 |  | 0.3817 |
| VASP | r2scan+rvv10 (spin) | 500 | Li2V2O4 | 8.802 | 20 | −83.46195 |  | 0.0181 |
| VASP | r2scan+rvv10 (spin) | 500 | Li2V2O4 | 8.802 | 42 | −83.57119 |  | 0.3800 |
| VASP | r2scan+rvv10 (spin) | 500 | Li4V4O8 | 8.802 | 21 | −167.14339 |  | 0.3811 |
| VASP | r2scan+rvv10 (spin) | 600 | Li2V2O4 | 8.705 | 25 | −83.64661 | −0.324 | 0.0221 |
| VASP | r2scan+rvv10 (spin) | 500 | Li6V2O8 | 10.429 | 12 | −143.33519 |  | 0.3984 |
| VASP | r2scan+rvv10 | 600 | Li6V2O8 | 10.380 | 10 | −143.42132 | −0.054 | 0.0222 |
| VASP | r2scan+rvv10 | 600 | Li6V2O8 | 10.380 | 30 | −143.42128 | −0.153 | 0.0223 |
| VASP | r2scan+rvv10 (spin) | 500 | K4Li2V2O8 | 15.086 | 9 | −158.19441 |  | 0.3621 |
| VASP | r2scan+rvv10 | 600 | K4Li2V2O8 | 14.673 | 8 | −158.28474 | −0.008 | 0.0053 |
| VASP | r2scan+rvv10 | 600 | K4Li2V2O8 | 14.673 | 33 | −158.28441 | −0.014 | 0.0071 |
| VASP | r2scan+rvv10 (spin) | 500 | Tl2 | 30.005 | 18 | −105.02518 |  | 0.0000 |
| VASP | r2scan+rvv10 | 600 | Tl2 | 29.203 | 36 | −105.19971 | 0.012 | 0.0000 |
| VASP | r2scan+rvv10 | 600 | Tl2 | 29.203 | 180 | −105.20740 | −0.082 | 0.0000 |
| VASP | r2scan+rvv10 | 600 | Tl2 | 29.172 | 180 | −105.22096 | −0.013 | 0.0000 |
